# A shear to the peak of the stress for S6: CoSn4S2N2O12

Its self-consistent runs, the preliminary ones and those for corrections included. Energies and band edges depend on the cutoff and k-points, and different programs and functionals share no zero. A gap that is reported also takes in k-points off these meshes
| Program | Functional | Cutoff (eV) | Cell | Å³/atom | k-points | Energy (eV) | Band edges on its mesh (eV) | Pressure (GPa) | Largest force (eV/Å) |
| --- | --- | --- | --- | --- | --- | --- | --- | --- | --- |
| Our DFT code | r2scan+rvv10 (spin) | 500 | Co2Sn8N4S4O24 | 14.040 | 10 | −77348.24710 | 6.5031 7.0710 | −0.245 | 0.4886 |
| Our DFT code | r2scan+rvv10 (spin) | 500 | Co2Sn8N4S4O24 | 13.994 | 20 | −77348.26082 | 6.5779 7.1192 | 0.001 | 0.0031 |
| Our DFT code | r2scan+rvv10 (spin) | 500 | Co2Sn8N4S4O24 | 13.994 | 52 | −77348.26081 | 6.5779 7.1192 | 0.001 | 0.0030 |
| Our DFT code | r2scan+rvv10 (spin) | 500 | Co2Sn8N4S4O24 | 13.994 | 38 | −77348.26080 | 6.5779 7.1192 | 0.001 | 0.0031 |
| Our DFT code | r2scan+rvv10 (spin) | 500 | Co2Sn8N4S4O24 | 13.994 | 32 | −77348.25996 | 6.5788 7.1194 | 0.005 | 0.0020 |
| Our DFT code | r2scan+rvv10 (spin) | 500 | Co2Sn8N4S4O24 | 14.134 | 32 | −77348.22570 | 6.4208 6.9421 | −0.748 | 0.0018 |
| Our DFT code | r2scan+rvv10 (spin) | 500 | Co2Sn8N4S4O24 | 14.134 | 32 | −77348.24469 | 6.4368 6.9758 | −0.409 | 0.0012 |
| Our DFT code | r2scan+rvv10 (spin) | 500 | Co2Sn8N4S4O24 | 14.134 | 32 | −77348.25614 | 6.4525 6.9799 | −0.135 | 0.0020 |
| Our DFT code | r2scan+rvv10 (spin) | 500 | Co2Sn8N4S4O24 | 13.994 | 32 | −77348.25036 | 6.5804 7.1185 | 0.003 | 0.0018 |
| Our DFT code | r2scan+rvv10 (spin) | 500 | Co2Sn8N4S4O24 | 13.994 | 32 | −77348.25876 | 6.5799 7.1204 | 0.009 | 0.0018 |
| Our DFT code | r2scan+rvv10 (spin) | 500 | Co2Sn8N4S4O24 | 13.998 | 32 | −77348.25995 | 6.5757 7.1158 | −0.002 | 0.0016 |
| Our DFT code | r2scan+rvv10 (spin) | 500 | Co2Sn8N4S4O24 | 14.009 | 32 | −77348.24815 | 6.5713 7.1135 | 0.030 | 0.0020 |
| Our DFT code | r2scan+rvv10 (spin) | 500 | Co2Sn8N4S4O24 | 14.025 | 32 | −77348.24843 | 6.5564 7.0968 | 0.006 | 0.0018 |
| Our DFT code | r2scan+rvv10 (spin) | 500 | Co2Sn8N4S4O24 | 14.028 | 32 | −77348.24847 | 6.5538 7.0939 | 0.001 | 0.0023 |
| Our DFT code | r2scan+rvv10 (spin) | 500 | Co2Sn8N4S4O24 | 14.069 | 32 | −77348.21477 | 6.5242 7.0636 | 0.030 | 0.0012 |
| Our DFT code | r2scan+rvv10 (spin) | 500 | Co2Sn8N4S4O24 | 14.085 | 32 | −77348.21510 | 6.5098 7.0481 | −0.002 | 0.0022 |
| Our DFT code | r2scan+rvv10 (spin) | 500 | Co2Sn8N4S4O24 | 14.141 | 32 | −77348.18162 | 6.4311 6.9723 | −0.021 | 0.2035 |
| Our DFT code | r2scan+rvv10 (spin) | 500 | Co2Sn8N4S4O24 | 14.141 | 32 | −77348.18262 | 6.4293 6.9727 | 0.011 | 0.0009 |
| Our DFT code | r2scan+rvv10 (spin) | 500 | Co2Sn8N4S4O24 | 14.157 | 32 | −77348.18271 | 6.4122 6.9528 | 0.001 | 0.0028 |
| Our DFT code | r2scan+rvv10 (spin) | 500 | Co2Sn8N4S4O24 | 14.158 | 32 | −77348.18306 | 6.4128 6.9541 | −0.000 | 0.0013 |
| Our DFT code | r2scan+rvv10 (spin) | 500 | Co2Sn8N4S4O24 | 14.056 | 32 | −77348.23393 | 6.5325 7.0745 | 0.004 | 0.0023 |
| Our DFT code | r2scan+rvv10 (spin) | 500 | Co2Sn8N4S4O24 | 14.064 | 32 | −77348.23397 | 6.5261 7.0671 | −0.000 | 0.0017 |
| Our DFT code | r2scan+rvv10 (spin) | 500 | Co2Sn8N4S4O24 | 14.113 | 32 | −77348.19059 | 6.4811 7.0173 | 0.001 | 0.0014 |
| Our DFT code | r2scan+rvv10 (spin) | 500 | Co2Sn8N4S4O24 | 14.110 | 32 | −77348.19061 | 6.4829 7.0192 | −0.000 | 0.0018 |
| Our DFT code | r2scan+rvv10 (spin) | 500 | Co2Sn8N4S4O24 | 14.098 | 32 | −77348.20336 | 6.4977 7.0344 | −0.003 | 0.0016 |
| Our DFT code | r2scan+rvv10 (spin) | 500 | Co2Sn8N4S4O24 | 14.094 | 32 | −77348.20338 | 6.5007 7.0378 | −0.001 | 0.0017 |
| Our DFT code | r2scan+rvv10 (spin) | 500 | Co2Sn8N4S4O24 | 14.124 | 32 | −77348.18155 | 6.4488 6.9900 | 0.012 | 0.1375 |
| Our DFT code | r2scan+rvv10 (spin) | 500 | Co2Sn8N4S4O24 | 14.124 | 32 | −77348.18500 | 6.4428 6.9874 | 0.028 | 0.0015 |
| Our DFT code | r2scan+rvv10 (spin) | 500 | Co2Sn8N4S4O24 | 14.154 | 32 | −77348.18528 | 6.4157 6.9578 | 0.008 | 0.0022 |
| Our DFT code | r2scan+rvv10 (spin) | 500 | Co2Sn8N4S4O24 | 14.164 | 32 | −77348.18531 | 6.4074 6.9488 | −0.001 | 0.0020 |

Further known sources of error: the choice of spin order or orbital filling.
